# The search for the structures of Yb8Sm4Eu15 (part 5 of 6)

Yb8Sm4Eu15 is treated as an alloy, with no charges. A search relaxed 39269 starts, in cells of up to 54 atoms, and found 5059 distinct states, numbered from the lowest. These energies come from a learned interatomic potential, not from DFT, and are for static structures at zero pressure. They are in meV per atom above the lowest state. A structure is given by its space group, its conventional cell in Å and degrees, and one atom of each site, with its Wyckoff position and fractional coordinates. Wave vectors and meshes refer to the primitive cell that was calculated, which isn't always the one printed. An atom's neighbours are those within 1.2 times the distance of its nearest, with each distance scaled by the two atoms' covalent radii, and any within the sum of those radii.

## The low-lying structures

S113, with 54 atoms in the cell that was calculated:
P1; a 3.851, b 6.667, c 84.687, α 90.8, β 91.3, γ 90.0
Yb 0.565 0.852 0.124
Yb 0.410 0.470 0.823
Yb 0.252 0.087 0.500
Yb 0.450 0.482 0.898
Yb 0.117 0.374 0.238
Yb 0.154 0.388 0.312
Yb 0.191 0.402 0.387
Yb 0.970 0.653 0.935
Yb 0.374 0.460 0.748
Yb 0.047 0.681 0.087
Yb 0.172 0.726 0.349
Yb 0.291 0.101 0.576
Yb 0.510 0.167 0.011
Yb 0.732 0.916 0.463
Yb 0.135 0.712 0.275
Yb 0.910 0.970 0.823
Sm 0.341 0.451 0.678
Sm 0.308 0.439 0.611
Sm 0.825 0.613 0.645
Sm 0.857 0.620 0.712
Sm 0.841 0.950 0.679
Sm 0.809 0.942 0.611
Sm 0.325 0.112 0.645
Sm 0.357 0.123 0.712
Eu 0.672 0.229 0.349
Eu 0.791 0.601 0.575
Eu 0.009 0.666 0.011
Eu 0.232 0.414 0.462
Eu 0.528 0.508 0.049
Eu 0.752 0.589 0.500
Eu 0.635 0.216 0.275
Eu 0.272 0.426 0.538
Eu 0.099 0.700 0.200
Eu 0.929 0.641 0.860
Eu 0.490 0.494 0.973
Eu 0.711 0.242 0.424
Eu 0.949 0.981 0.898
Eu 0.065 0.354 0.124
Eu 0.617 0.872 0.238
Eu 0.392 0.132 0.786
Eu 0.653 0.885 0.312
Eu 0.028 0.007 0.048
Eu 0.691 0.900 0.387
Eu 0.470 0.154 0.935
Eu 0.874 0.961 0.748
Eu 0.082 0.026 0.161
Eu 0.599 0.200 0.200
Eu 0.429 0.143 0.860
Eu 0.990 0.993 0.973
Eu 0.547 0.178 0.086
Eu 0.211 0.743 0.425
Eu 0.892 0.631 0.786
Eu 0.581 0.527 0.162
Eu 0.772 0.929 0.538
Yb has 12 neighbours at 3.74–3.93 Å; Sm has 12 neighbours at 3.60–3.87 Å; Eu has 12 neighbours at 3.76–3.97 Å.
Volume 40.25 Å³/atom. Energy +0.7 meV/atom.

S114, with 54 atoms in the cell that was calculated:
P1; a 3.853, b 6.668, c 84.701, α 90.8, β 91.3, γ 90.0
Yb 0.566 0.792 0.141
Yb 0.816 0.867 0.632
Yb 0.334 0.040 0.669
Yb 0.604 0.802 0.215
Yb 0.760 0.514 0.518
Yb 0.084 0.633 0.178
Yb 0.010 0.606 0.029
Yb 0.935 0.580 0.878
Yb 0.835 0.542 0.669
Yb 0.623 0.475 0.252
Yb 0.163 0.318 0.328
Yb 0.029 0.281 0.066
Yb 0.917 0.905 0.840
Yb 0.704 0.830 0.404
Yb 0.471 0.093 0.953
Yb 0.066 0.294 0.141
Sm 0.868 0.554 0.737
Sm 0.901 0.567 0.804
Sm 0.384 0.393 0.771
Sm 0.351 0.381 0.704
Sm 0.368 0.054 0.737
Sm 0.401 0.065 0.805
Sm 0.884 0.894 0.771
Sm 0.851 0.881 0.704
Eu 0.529 0.779 0.066
Eu 0.418 0.407 0.840
Eu 0.204 0.330 0.404
Eu 0.642 0.147 0.290
Eu 0.971 0.593 0.953
Eu 0.684 0.490 0.366
Eu 0.453 0.419 0.915
Eu 0.797 0.527 0.594
Eu 0.104 0.306 0.215
Eu 0.278 0.354 0.556
Eu 0.723 0.503 0.442
Eu 0.490 0.766 0.991
Eu 0.260 0.014 0.518
Eu 0.142 0.645 0.290
Eu 0.584 0.132 0.178
Eu 0.547 0.121 0.104
Eu 0.184 0.990 0.366
Eu 0.510 0.108 0.029
Eu 0.953 0.920 0.915
Eu 0.741 0.842 0.480
Eu 0.435 0.078 0.877
Eu 0.297 0.026 0.594
Eu 0.123 0.973 0.252
Eu 0.223 0.002 0.441
Eu 0.663 0.818 0.328
Eu 0.990 0.266 0.991
Eu 0.316 0.368 0.632
Eu 0.047 0.620 0.104
Eu 0.242 0.343 0.480
Eu 0.779 0.853 0.556
Yb has 12 neighbours at 3.70–3.92 Å; Sm has 12 neighbours at 3.60–3.86 Å; Eu has 12 neighbours at 3.76–3.97 Å.
Volume 40.29 Å³/atom. Energy +0.7 meV/atom.

S115, with 54 atoms in the cell that was calculated:
P1; a 3.852, b 6.668, c 84.701, α 90.8, β 91.3, γ 90.0
Yb 0.579 0.597 0.160
Yb 0.023 0.411 0.048
Yb 0.662 0.959 0.331
Yb 0.239 0.485 0.481
Yb 0.909 0.370 0.823
Yb 0.681 0.634 0.369
Yb 0.986 0.397 0.973
Yb 0.758 0.656 0.518
Yb 0.061 0.425 0.123
Yb 0.371 0.526 0.747
Yb 0.966 0.723 0.935
Yb 0.080 0.099 0.160
Yb 0.293 0.168 0.594
Yb 0.523 0.911 0.048
Yb 0.926 0.709 0.860
Yb 0.220 0.145 0.444
Sm 0.129 0.447 0.262
Sm 0.097 0.437 0.195
Sm 0.614 0.609 0.228
Sm 0.646 0.621 0.295
Sm 0.630 0.948 0.262
Sm 0.597 0.937 0.195
Sm 0.114 0.109 0.228
Sm 0.146 0.119 0.296
Eu 0.467 0.224 0.936
Eu 0.794 0.668 0.594
Eu 0.352 0.853 0.709
Eu 0.311 0.507 0.632
Eu 0.542 0.584 0.085
Eu 0.427 0.211 0.860
Eu 0.200 0.472 0.406
Eu 0.890 0.696 0.785
Eu 0.721 0.643 0.444
Eu 0.276 0.496 0.556
Eu 0.504 0.238 0.011
Eu 0.739 0.985 0.481
Eu 0.852 0.354 0.709
Eu 0.409 0.868 0.823
Eu 0.181 0.132 0.368
Eu 0.447 0.882 0.898
Eu 0.811 0.009 0.632
Eu 0.486 0.895 0.973
Eu 0.042 0.085 0.085
Eu 0.258 0.156 0.518
Eu 0.561 0.925 0.123
Eu 0.700 0.972 0.406
Eu 0.872 0.026 0.747
Eu 0.390 0.199 0.785
Eu 0.776 0.996 0.556
Eu 0.332 0.181 0.671
Eu 0.004 0.737 0.011
Eu 0.947 0.384 0.898
Eu 0.163 0.461 0.331
Eu 0.832 0.681 0.670
Yb has 12 neighbours at 3.70–3.93 Å; Sm has 12 neighbours at 3.60–3.86 Å; Eu has 12 neighbours at 3.76–3.96 Å.
Volume 40.28 Å³/atom. Energy +0.7 meV/atom.

S116, with 54 atoms in the cell that was calculated:
P1; a 3.853, b 6.671, c 84.695, α 90.8, β 91.3, γ 90.0
Yb 0.211 0.404 0.432
Yb 0.454 0.149 0.884
Yb 0.954 0.643 0.884
Yb 0.577 0.858 0.148
Yb 0.560 0.518 0.110
Yb 0.857 0.610 0.695
Yb 0.817 0.599 0.620
Yb 0.626 0.544 0.261
Yb 0.436 0.472 0.847
Yb 0.973 0.319 0.921
Yb 0.837 0.273 0.657
Yb 0.710 0.906 0.432
Yb 0.508 0.832 0.996
Yb 0.275 0.089 0.544
Yb 0.231 0.077 0.469
Yb 0.094 0.030 0.185
Sm 0.658 0.555 0.330
Sm 0.692 0.566 0.397
Sm 0.175 0.394 0.363
Sm 0.142 0.385 0.296
Sm 0.158 0.055 0.330
Sm 0.192 0.066 0.397
Sm 0.675 0.894 0.363
Sm 0.642 0.882 0.296
Eu 0.337 0.770 0.657
Eu 0.008 0.332 0.996
Eu 0.775 0.589 0.544
Eu 0.490 0.492 0.958
Eu 0.252 0.415 0.506
Eu 0.376 0.782 0.732
Eu 0.731 0.577 0.469
Eu 0.593 0.530 0.185
Eu 0.917 0.298 0.810
Eu 0.077 0.359 0.147
Eu 0.525 0.505 0.034
Eu 0.296 0.761 0.582
Eu 0.060 0.015 0.111
Eu 0.396 0.123 0.771
Eu 0.609 0.871 0.222
Eu 0.357 0.112 0.694
Eu 0.990 0.992 0.959
Eu 0.317 0.101 0.620
Eu 0.752 0.918 0.506
Eu 0.543 0.844 0.072
Eu 0.125 0.043 0.260
Eu 0.936 0.972 0.847
Eu 0.417 0.797 0.809
Eu 0.026 0.004 0.034
Eu 0.473 0.819 0.921
Eu 0.796 0.261 0.582
Eu 0.896 0.623 0.771
Eu 0.109 0.371 0.223
Eu 0.043 0.345 0.073
Eu 0.876 0.283 0.732
Yb has 12 neighbours at 3.70–3.94 Å; Sm has 12 neighbours at 3.60–3.87 Å; Eu has 12 neighbours at 3.76–3.97 Å.
Volume 40.30 Å³/atom. Energy +0.7 meV/atom.

S117, with 54 atoms in the cell that was calculated:
P1; a 3.853, b 6.668, c 84.692, α 90.8, β 91.3, γ 90.0
Yb 0.425 0.214 0.858
Yb 0.203 0.473 0.407
Yb 0.666 0.959 0.333
Yb 0.330 0.182 0.671
Yb 0.907 0.372 0.822
Yb 0.685 0.633 0.370
Yb 0.943 0.385 0.895
Yb 0.759 0.658 0.520
Yb 0.368 0.526 0.746
Yb 0.831 0.682 0.671
Yb 0.962 0.724 0.932
Yb 0.081 0.097 0.161
Yb 0.295 0.171 0.596
Yb 0.521 0.911 0.046
Yb 0.925 0.709 0.858
Yb 0.221 0.146 0.445
Sm 0.132 0.449 0.264
Sm 0.099 0.436 0.196
Sm 0.616 0.610 0.230
Sm 0.648 0.622 0.297
Sm 0.632 0.949 0.264
Sm 0.599 0.939 0.196
Sm 0.116 0.109 0.230
Sm 0.149 0.120 0.297
Eu 0.462 0.226 0.932
Eu 0.581 0.596 0.161
Eu 0.795 0.670 0.596
Eu 0.349 0.854 0.708
Eu 0.021 0.411 0.046
Eu 0.313 0.510 0.634
Eu 0.541 0.584 0.084
Eu 0.887 0.698 0.784
Eu 0.721 0.643 0.444
Eu 0.277 0.498 0.558
Eu 0.502 0.237 0.008
Eu 0.740 0.985 0.482
Eu 0.849 0.355 0.708
Eu 0.406 0.872 0.822
Eu 0.185 0.132 0.370
Eu 0.444 0.884 0.895
Eu 0.812 0.011 0.633
Eu 0.482 0.897 0.970
Eu 0.041 0.082 0.084
Eu 0.259 0.157 0.520
Eu 0.561 0.924 0.123
Eu 0.703 0.974 0.407
Eu 0.868 0.027 0.746
Eu 0.388 0.201 0.784
Eu 0.777 0.998 0.558
Eu 0.002 0.739 0.009
Eu 0.240 0.486 0.483
Eu 0.982 0.398 0.970
Eu 0.061 0.422 0.123
Eu 0.166 0.462 0.333
Yb has 12 neighbours at 3.72–3.92 Å; Sm has 12 neighbours at 3.60–3.87 Å; Eu has 12 neighbours at 3.76–3.96 Å.
Volume 40.28 Å³/atom. Energy +0.7 meV/atom.

S118, with 54 atoms in the cell that was calculated:
P1; a 3.853, b 6.670, c 84.707, α 89.2, β 88.7, γ 90.0
Yb 0.419 0.213 0.140
Yb 0.437 0.884 0.104
Yb 0.236 0.487 0.518
Yb 0.902 0.373 0.177
Yb 0.676 0.634 0.631
Yb 0.937 0.385 0.104
Yb 0.975 0.397 0.030
Yb 0.055 0.424 0.877
Yb 0.157 0.464 0.668
Yb 0.369 0.526 0.253
Yb 0.835 0.681 0.328
Yb 0.956 0.723 0.068
Yb 0.075 0.099 0.840
Yb 0.297 0.169 0.404
Yb 0.919 0.712 0.140
Yb 0.215 0.148 0.556
Sm 0.124 0.450 0.737
Sm 0.092 0.437 0.804
Sm 0.608 0.611 0.771
Sm 0.639 0.621 0.704
Sm 0.624 0.950 0.737
Sm 0.591 0.939 0.804
Sm 0.108 0.110 0.771
Sm 0.140 0.124 0.704
Eu 0.456 0.225 0.067
Eu 0.574 0.597 0.840
Eu 0.797 0.668 0.404
Eu 0.352 0.853 0.291
Eu 0.015 0.411 0.954
Eu 0.316 0.509 0.366
Eu 0.536 0.584 0.915
Eu 0.195 0.475 0.593
Eu 0.885 0.698 0.215
Eu 0.715 0.645 0.555
Eu 0.277 0.497 0.442
Eu 0.495 0.238 0.993
Eu 0.736 0.988 0.518
Eu 0.852 0.356 0.290
Eu 0.402 0.872 0.177
Eu 0.176 0.135 0.631
Eu 0.816 0.009 0.367
Eu 0.474 0.895 0.030
Eu 0.036 0.085 0.915
Eu 0.256 0.160 0.480
Eu 0.555 0.926 0.877
Eu 0.696 0.975 0.593
Eu 0.657 0.963 0.668
Eu 0.869 0.026 0.253
Eu 0.385 0.201 0.215
Eu 0.778 0.998 0.442
Eu 0.334 0.181 0.328
Eu 0.995 0.737 0.992
Eu 0.756 0.659 0.481
Eu 0.515 0.911 0.954
Yb has 12 neighbours at 3.72–3.93 Å; Sm has 12 neighbours at 3.59–3.87 Å; Eu has 12 neighbours at 3.74–3.97 Å.
Volume 40.30 Å³/atom. Energy +0.7 meV/atom.

S119, with 54 atoms in the cell that was calculated:
P1; a 3.853, b 6.666, c 84.691, α 90.8, β 91.3, γ 90.0
Yb 0.419 0.403 0.841
Yb 0.797 0.528 0.594
Yb 0.761 0.515 0.519
Yb 0.084 0.626 0.178
Yb 0.315 0.368 0.630
Yb 0.046 0.613 0.103
Yb 0.009 0.602 0.028
Yb 0.938 0.576 0.877
Yb 0.625 0.473 0.253
Yb 0.166 0.318 0.329
Yb 0.028 0.276 0.066
Yb 0.919 0.901 0.840
Yb 0.702 0.830 0.405
Yb 0.472 0.090 0.953
Yb 0.065 0.287 0.140
Yb 0.779 0.854 0.556
Sm 0.868 0.552 0.738
Sm 0.901 0.563 0.805
Sm 0.384 0.391 0.772
Sm 0.351 0.381 0.705
Sm 0.367 0.052 0.738
Sm 0.401 0.063 0.805
Sm 0.884 0.891 0.772
Sm 0.851 0.880 0.705
Eu 0.527 0.772 0.066
Eu 0.202 0.331 0.405
Eu 0.646 0.148 0.291
Eu 0.973 0.590 0.953
Eu 0.684 0.490 0.367
Eu 0.455 0.417 0.915
Eu 0.565 0.784 0.140
Eu 0.104 0.301 0.216
Eu 0.279 0.358 0.556
Eu 0.721 0.503 0.443
Eu 0.491 0.762 0.991
Eu 0.261 0.014 0.519
Eu 0.146 0.645 0.291
Eu 0.584 0.129 0.177
Eu 0.815 0.867 0.631
Eu 0.546 0.115 0.103
Eu 0.184 0.990 0.367
Eu 0.509 0.104 0.029
Eu 0.955 0.917 0.915
Eu 0.741 0.842 0.481
Eu 0.438 0.075 0.877
Eu 0.297 0.028 0.593
Eu 0.333 0.042 0.668
Eu 0.125 0.973 0.253
Eu 0.604 0.799 0.215
Eu 0.221 0.002 0.442
Eu 0.665 0.818 0.329
Eu 0.990 0.262 0.990
Eu 0.242 0.343 0.481
Eu 0.833 0.540 0.668
Yb has 12 neighbours at 3.70–3.93 Å; Sm has 12 neighbours at 3.60–3.85 Å; Eu has 12 neighbours at 3.78–3.97 Å.
Volume 40.27 Å³/atom. Energy +0.7 meV/atom.

S120, with 54 atoms in the cell that was calculated:
P1; a 3.852, b 6.670, c 84.701, α 89.2, β 88.7, γ 90.0
Yb 0.207 0.472 0.595
Yb 0.457 0.879 0.103
Yb 0.669 0.958 0.668
Yb 0.246 0.484 0.519
Yb 0.918 0.367 0.178
Yb 0.689 0.631 0.632
Yb 0.957 0.380 0.103
Yb 0.993 0.394 0.029
Yb 0.763 0.655 0.482
Yb 0.066 0.421 0.877
Yb 0.170 0.461 0.668
Yb 0.380 0.522 0.253
Yb 0.841 0.677 0.329
Yb 0.976 0.719 0.066
Yb 0.085 0.097 0.840
Yb 0.531 0.908 0.953
Sm 0.135 0.449 0.737
Sm 0.103 0.436 0.804
Sm 0.619 0.610 0.771
Sm 0.651 0.621 0.703
Sm 0.635 0.949 0.737
Sm 0.602 0.938 0.804
Sm 0.119 0.109 0.771
Sm 0.151 0.121 0.703
Eu 0.476 0.221 0.066
Eu 0.585 0.595 0.840
Eu 0.801 0.666 0.406
Eu 0.360 0.848 0.292
Eu 0.031 0.408 0.953
Eu 0.321 0.506 0.367
Eu 0.549 0.582 0.915
Eu 0.438 0.207 0.140
Eu 0.898 0.692 0.216
Eu 0.725 0.643 0.557
Eu 0.282 0.495 0.444
Eu 0.511 0.234 0.991
Eu 0.745 0.982 0.519
Eu 0.860 0.351 0.291
Eu 0.418 0.866 0.178
Eu 0.189 0.133 0.632
Eu 0.821 0.005 0.367
Eu 0.493 0.892 0.029
Eu 0.049 0.081 0.915
Eu 0.264 0.156 0.482
Eu 0.566 0.924 0.877
Eu 0.708 0.971 0.595
Eu 0.880 0.022 0.253
Eu 0.399 0.195 0.215
Eu 0.782 0.994 0.444
Eu 0.341 0.178 0.329
Eu 0.011 0.734 0.991
Eu 0.301 0.167 0.406
Eu 0.938 0.706 0.140
Eu 0.226 0.147 0.557
Yb has 12 neighbours at 3.69–3.92 Å; Sm has 12 neighbours at 3.60–3.86 Å; Eu has 12 neighbours at 3.77–3.96 Å.
Volume 40.28 Å³/atom. Energy +0.7 meV/atom.

S121, with 54 atoms in the cell that was calculated:
P1; a 3.853, b 6.667, c 84.698, α 89.2, β 88.7, γ 90.0
Yb 0.316 0.507 0.368
Yb 0.259 0.154 0.480
Yb 0.241 0.479 0.516
Yb 0.946 0.386 0.103
Yb 0.982 0.397 0.028
Yb 0.759 0.652 0.480
Yb 0.056 0.419 0.877
Yb 0.161 0.454 0.668
Yb 0.373 0.526 0.255
Yb 0.835 0.679 0.331
Yb 0.964 0.723 0.066
Yb 0.075 0.093 0.840
Yb 0.297 0.167 0.405
Yb 0.518 0.908 0.953
Yb 0.928 0.712 0.140
Yb 0.221 0.140 0.554
Sm 0.126 0.443 0.737
Sm 0.093 0.431 0.804
Sm 0.609 0.604 0.771
Sm 0.642 0.614 0.703
Sm 0.626 0.943 0.737
Sm 0.593 0.933 0.804
Sm 0.110 0.103 0.771
Sm 0.142 0.116 0.704
Eu 0.463 0.226 0.066
Eu 0.575 0.591 0.840
Eu 0.797 0.665 0.405
Eu 0.355 0.851 0.293
Eu 0.018 0.408 0.953
Eu 0.537 0.580 0.914
Eu 0.429 0.214 0.140
Eu 0.202 0.467 0.592
Eu 0.893 0.699 0.217
Eu 0.721 0.638 0.554
Eu 0.277 0.493 0.443
Eu 0.500 0.236 0.991
Eu 0.740 0.981 0.517
Eu 0.855 0.355 0.292
Eu 0.411 0.872 0.178
Eu 0.181 0.128 0.630
Eu 0.446 0.883 0.103
Eu 0.816 0.008 0.368
Eu 0.482 0.895 0.028
Eu 0.037 0.080 0.915
Eu 0.556 0.921 0.877
Eu 0.702 0.968 0.592
Eu 0.660 0.955 0.668
Eu 0.873 0.026 0.255
Eu 0.393 0.200 0.217
Eu 0.778 0.994 0.443
Eu 0.335 0.181 0.330
Eu 0.000 0.736 0.990
Eu 0.911 0.373 0.178
Eu 0.680 0.627 0.630
Yb has 12 neighbours at 3.72–3.93 Å; Sm has 12 neighbours at 3.59–3.87 Å; Eu has 12 neighbours at 3.75–3.97 Å.
Volume 40.28 Å³/atom. Energy +0.7 meV/atom.

S122, with 54 atoms in the cell that was calculated:
P1; a 3.853, b 6.667, c 84.707, α 89.2, β 88.7, γ 90.0
Yb 0.418 0.405 0.161
Yb 0.741 0.843 0.519
Yb 0.333 0.041 0.332
Yb 0.759 0.517 0.483
Yb 0.094 0.628 0.821
Yb 0.314 0.367 0.370
Yb 0.018 0.602 0.972
Yb 0.242 0.344 0.519
Yb 0.937 0.577 0.124
Yb 0.632 0.475 0.746
Yb 0.170 0.318 0.670
Yb 0.037 0.276 0.934
Yb 0.918 0.902 0.161
Yb 0.706 0.830 0.594
Yb 0.075 0.290 0.859
Yb 0.778 0.855 0.445
Sm 0.866 0.552 0.263
Sm 0.900 0.564 0.196
Sm 0.383 0.392 0.230
Sm 0.350 0.379 0.297
Sm 0.366 0.052 0.263
Sm 0.400 0.064 0.196
Sm 0.883 0.892 0.229
Sm 0.850 0.881 0.297
Eu 0.537 0.774 0.934
Eu 0.205 0.330 0.594
Eu 0.651 0.148 0.708
Eu 0.976 0.590 0.048
Eu 0.688 0.489 0.632
Eu 0.457 0.418 0.087
Eu 0.575 0.788 0.859
Eu 0.796 0.528 0.407
Eu 0.113 0.304 0.783
Eu 0.278 0.357 0.445
Eu 0.723 0.503 0.556
Eu 0.498 0.762 0.009
Eu 0.259 0.015 0.482
Eu 0.151 0.645 0.708
Eu 0.594 0.131 0.821
Eu 0.814 0.870 0.369
Eu 0.556 0.117 0.896
Eu 0.188 0.989 0.632
Eu 0.517 0.104 0.971
Eu 0.957 0.916 0.086
Eu 0.437 0.076 0.124
Eu 0.296 0.028 0.408
Eu 0.132 0.975 0.746
Eu 0.613 0.801 0.784
Eu 0.223 0.002 0.556
Eu 0.670 0.818 0.670
Eu 0.998 0.263 0.010
Eu 0.056 0.615 0.896
Eu 0.832 0.539 0.332
Eu 0.476 0.090 0.048
Yb has 12 neighbours at 3.70–3.93 Å; Sm has 12 neighbours at 3.60–3.86 Å; Eu has 12 neighbours at 3.76–3.96 Å.
Volume 40.28 Å³/atom. Energy +0.7 meV/atom.

S123, with 54 atoms in the cell that was calculated:
P1; a 3.853, b 6.666, c 84.690, α 89.2, β 88.7, γ 90.0
Yb 0.677 0.491 0.632
Yb 0.738 0.844 0.520
Yb 0.757 0.518 0.483
Yb 0.314 0.372 0.370
Yb 0.043 0.616 0.897
Yb 0.009 0.604 0.971
Yb 0.238 0.346 0.520
Yb 0.833 0.542 0.333
Yb 0.622 0.476 0.745
Yb 0.159 0.320 0.669
Yb 0.026 0.278 0.934
Yb 0.917 0.907 0.161
Yb 0.698 0.830 0.595
Yb 0.474 0.092 0.047
Yb 0.063 0.290 0.859
Yb 0.775 0.858 0.446
Sm 0.867 0.555 0.264
Sm 0.900 0.568 0.197
Sm 0.384 0.394 0.230
Sm 0.351 0.384 0.298
Sm 0.367 0.055 0.264
Sm 0.400 0.065 0.197
Sm 0.884 0.895 0.230
Sm 0.851 0.881 0.297
Eu 0.526 0.775 0.934
Eu 0.418 0.408 0.161
Eu 0.197 0.333 0.595
Eu 0.640 0.150 0.707
Eu 0.974 0.592 0.047
Eu 0.454 0.418 0.085
Eu 0.562 0.789 0.860
Eu 0.794 0.530 0.408
Eu 0.102 0.304 0.783
Eu 0.275 0.360 0.446
Eu 0.719 0.505 0.557
Eu 0.492 0.764 0.009
Eu 0.257 0.017 0.483
Eu 0.140 0.646 0.708
Eu 0.583 0.131 0.822
Eu 0.814 0.870 0.370
Eu 0.544 0.119 0.897
Eu 0.177 0.991 0.632
Eu 0.509 0.106 0.971
Eu 0.955 0.920 0.085
Eu 0.436 0.078 0.123
Eu 0.294 0.030 0.408
Eu 0.333 0.043 0.333
Eu 0.122 0.977 0.745
Eu 0.603 0.803 0.783
Eu 0.219 0.004 0.557
Eu 0.658 0.818 0.670
Eu 0.992 0.264 0.009
Eu 0.083 0.630 0.822
Eu 0.936 0.580 0.123
Yb has 12 neighbours at 3.73–3.94 Å; Sm has 12 neighbours at 3.60–3.87 Å; Eu has 12 neighbours at 3.74–3.96 Å.
Volume 40.27 Å³/atom. Energy +0.7 meV/atom.

S124, with 54 atoms in the cell that was calculated:
P1; a 3.852, b 6.668, c 84.681, α 90.8, β 91.3, γ 90.0
Yb 0.631 0.215 0.267
Yb 0.440 0.484 0.891
Yb 0.113 0.373 0.231
Yb 0.884 0.633 0.778
Yb 0.151 0.387 0.304
Yb 0.192 0.401 0.379
Yb 0.958 0.657 0.927
Yb 0.575 0.528 0.155
Yb 0.034 0.683 0.079
Yb 0.171 0.725 0.341
Yb 0.283 0.095 0.567
Yb 0.495 0.171 0.003
Yb 0.727 0.911 0.454
Yb 0.131 0.711 0.267
Yb 0.765 0.924 0.530
Yb 0.902 0.971 0.815
Sm 0.333 0.446 0.670
Sm 0.301 0.433 0.603
Sm 0.817 0.607 0.636
Sm 0.849 0.619 0.704
Sm 0.833 0.946 0.670
Sm 0.801 0.936 0.603
Sm 0.317 0.107 0.636
Sm 0.349 0.119 0.704
Eu 0.671 0.229 0.341
Eu 0.783 0.596 0.567
Eu 0.995 0.670 0.003
Eu 0.555 0.853 0.117
Eu 0.227 0.411 0.454
Eu 0.514 0.511 0.042
Eu 0.746 0.586 0.492
Eu 0.265 0.423 0.530
Eu 0.402 0.473 0.815
Eu 0.094 0.699 0.193
Eu 0.921 0.644 0.853
Eu 0.476 0.499 0.965
Eu 0.710 0.239 0.416
Eu 0.940 0.983 0.890
Eu 0.055 0.356 0.117
Eu 0.613 0.873 0.231
Eu 0.385 0.131 0.778
Eu 0.651 0.886 0.304
Eu 0.014 0.011 0.041
Eu 0.691 0.899 0.378
Eu 0.246 0.083 0.492
Eu 0.458 0.158 0.928
Eu 0.866 0.959 0.740
Eu 0.075 0.028 0.155
Eu 0.594 0.202 0.193
Eu 0.421 0.144 0.852
Eu 0.976 0.999 0.966
Eu 0.534 0.183 0.079
Eu 0.210 0.740 0.417
Eu 0.366 0.460 0.740
Yb has 12 neighbours at 3.74–3.94 Å; Sm has 12 neighbours at 3.60–3.87 Å; Eu has 12 neighbours at 3.74–3.94 Å.
Volume 40.26 Å³/atom. Energy +0.7 meV/atom.

S125, with 54 atoms in the cell that was calculated:
P1; a 3.853, b 6.666, c 84.701, α 89.2, β 88.7, γ 90.0
Yb 0.468 0.229 0.065
Yb 0.800 0.675 0.405
Yb 0.486 0.902 0.028
Yb 0.782 0.000 0.441
Yb 0.246 0.485 0.517
Yb 0.914 0.378 0.178
Yb 0.986 0.400 0.029
Yb 0.061 0.424 0.878
Yb 0.164 0.460 0.669
Yb 0.378 0.531 0.254
Yb 0.839 0.686 0.330
Yb 0.080 0.098 0.840
Yb 0.299 0.173 0.405
Yb 0.523 0.913 0.953
Yb 0.932 0.716 0.141
Yb 0.226 0.146 0.554
Sm 0.130 0.449 0.738
Sm 0.097 0.436 0.805
Sm 0.614 0.609 0.771
Sm 0.646 0.619 0.704
Sm 0.630 0.948 0.738
Sm 0.597 0.938 0.805
Sm 0.114 0.108 0.771
Sm 0.145 0.121 0.704
Eu 0.579 0.596 0.841
Eu 0.359 0.857 0.292
Eu 0.023 0.413 0.953
Eu 0.319 0.514 0.368
Eu 0.542 0.585 0.915
Eu 0.432 0.219 0.141
Eu 0.205 0.472 0.592
Eu 0.896 0.703 0.216
Eu 0.726 0.644 0.554
Eu 0.283 0.501 0.442
Eu 0.504 0.240 0.991
Eu 0.746 0.987 0.517
Eu 0.859 0.360 0.292
Eu 0.414 0.876 0.178
Eu 0.183 0.133 0.630
Eu 0.450 0.889 0.103
Eu 0.818 0.013 0.368
Eu 0.042 0.085 0.916
Eu 0.265 0.158 0.479
Eu 0.561 0.926 0.878
Eu 0.705 0.972 0.592
Eu 0.663 0.960 0.668
Eu 0.878 0.031 0.254
Eu 0.397 0.205 0.216
Eu 0.339 0.187 0.330
Eu 0.004 0.741 0.991
Eu 0.683 0.631 0.631
Eu 0.950 0.389 0.103
Eu 0.765 0.659 0.480
Eu 0.968 0.729 0.065
Yb has 12 neighbours at 3.72–3.93 Å; Sm has 12 neighbours at 3.60–3.87 Å; Eu has 12 neighbours at 3.75–3.97 Å.
Volume 40.27 Å³/atom. Energy +0.7 meV/atom.

S126, with 54 atoms in the cell that was calculated:
P1; a 3.852, b 6.667, c 84.685, α 89.2, β 88.7, γ 90.0
Yb 0.798 0.527 0.407
Yb 0.591 0.131 0.822
Yb 0.334 0.041 0.333
Yb 0.760 0.515 0.482
Yb 0.092 0.629 0.822
Yb 0.316 0.368 0.370
Yb 0.018 0.603 0.971
Yb 0.242 0.345 0.519
Yb 0.939 0.578 0.122
Yb 0.628 0.475 0.746
Yb 0.164 0.321 0.670
Yb 0.036 0.277 0.934
Yb 0.705 0.832 0.595
Yb 0.478 0.091 0.047
Yb 0.073 0.290 0.858
Yb 0.778 0.853 0.444
Sm 0.867 0.553 0.264
Sm 0.900 0.564 0.196
Sm 0.383 0.392 0.230
Sm 0.350 0.379 0.297
Sm 0.367 0.052 0.264
Sm 0.400 0.065 0.196
Sm 0.883 0.892 0.230
Sm 0.850 0.881 0.297
Eu 0.536 0.775 0.934
Eu 0.419 0.405 0.160
Eu 0.205 0.333 0.595
Eu 0.645 0.150 0.708
Eu 0.978 0.591 0.047
Eu 0.683 0.493 0.633
Eu 0.458 0.419 0.085
Eu 0.573 0.790 0.858
Eu 0.110 0.303 0.784
Eu 0.278 0.358 0.444
Eu 0.723 0.504 0.556
Eu 0.498 0.764 0.009
Eu 0.260 0.016 0.481
Eu 0.145 0.647 0.709
Eu 0.816 0.868 0.370
Eu 0.554 0.118 0.896
Eu 0.184 0.993 0.632
Eu 0.518 0.105 0.971
Eu 0.958 0.919 0.084
Eu 0.742 0.844 0.519
Eu 0.439 0.078 0.122
Eu 0.297 0.027 0.407
Eu 0.128 0.976 0.746
Eu 0.610 0.802 0.784
Eu 0.223 0.004 0.557
Eu 0.664 0.821 0.671
Eu 0.997 0.264 0.009
Eu 0.054 0.615 0.896
Eu 0.834 0.539 0.333
Eu 0.918 0.904 0.160
Yb has 12 neighbours at 3.72–3.93 Å; Sm has 12 neighbours at 3.60–3.86 Å; Eu has 12 neighbours at 3.76–3.93 Å.
Volume 40.26 Å³/atom. Energy +0.7 meV/atom.

S127, with 54 atoms in the cell that was calculated:
P1; a 3.850, b 6.669, c 84.673, α 90.8, β 91.3, γ 90.0
Yb 0.684 0.483 0.367
Yb 0.334 0.036 0.668
Yb 0.760 0.513 0.517
Yb 0.088 0.609 0.179
Yb 0.316 0.363 0.630
Yb 0.050 0.594 0.104
Yb 0.013 0.582 0.030
Yb 0.241 0.340 0.481
Yb 0.627 0.460 0.254
Yb 0.165 0.309 0.330
Yb 0.531 0.423 0.067
Yb 0.919 0.893 0.840
Yb 0.702 0.823 0.405
Yb 0.477 0.073 0.954
Yb 0.569 0.437 0.142
Yb 0.779 0.852 0.555
Sm 0.868 0.545 0.737
Sm 0.901 0.555 0.804
Sm 0.385 0.382 0.771
Sm 0.352 0.372 0.704
Sm 0.369 0.044 0.737
Sm 0.401 0.053 0.804
Sm 0.885 0.883 0.771
Sm 0.852 0.874 0.703
Eu 0.031 0.920 0.067
Eu 0.419 0.393 0.840
Eu 0.202 0.325 0.405
Eu 0.646 0.136 0.293
Eu 0.977 0.573 0.954
Eu 0.457 0.401 0.916
Eu 0.069 0.933 0.142
Eu 0.798 0.525 0.593
Eu 0.108 0.287 0.217
Eu 0.279 0.355 0.555
Eu 0.721 0.498 0.443
Eu 0.495 0.743 0.992
Eu 0.260 0.012 0.518
Eu 0.146 0.632 0.292
Eu 0.588 0.112 0.179
Eu 0.815 0.865 0.631
Eu 0.550 0.097 0.104
Eu 0.184 0.982 0.368
Eu 0.513 0.084 0.030
Eu 0.958 0.903 0.916
Eu 0.741 0.839 0.480
Eu 0.438 0.063 0.878
Eu 0.298 0.025 0.592
Eu 0.127 0.960 0.255
Eu 0.608 0.783 0.216
Eu 0.221 0.998 0.442
Eu 0.665 0.807 0.330
Eu 0.994 0.244 0.992
Eu 0.938 0.565 0.878
Eu 0.834 0.534 0.668
Yb has 12 neighbours at 3.73–3.93 Å; Sm has 12 neighbours at 3.60–3.87 Å; Eu has 12 neighbours at 3.75–3.96 Å.
Volume 40.24 Å³/atom. Energy +0.7 meV/atom.

S128, with 54 atoms in the cell that was calculated:
P1; a 3.851, b 6.670, c 84.685, α 90.8, β 91.3, γ 90.0
Yb 0.216 0.401 0.424
Yb 0.434 0.151 0.876
Yb 0.771 0.585 0.537
Yb 0.554 0.519 0.101
Yb 0.878 0.626 0.763
Yb 0.112 0.370 0.216
Yb 0.842 0.611 0.688
Yb 0.805 0.598 0.613
Yb 0.034 0.349 0.064
Yb 0.630 0.539 0.252
Yb 0.415 0.476 0.838
Yb 0.952 0.323 0.913
Yb 0.716 0.901 0.424
Yb 0.492 0.837 0.989
Yb 0.271 0.085 0.537
Yb 0.860 0.287 0.726
Sm 0.665 0.551 0.322
Sm 0.698 0.562 0.389
Sm 0.181 0.390 0.355
Sm 0.148 0.380 0.288
Sm 0.165 0.051 0.322
Sm 0.198 0.062 0.389
Sm 0.681 0.890 0.355
Sm 0.649 0.877 0.288
Eu 0.323 0.770 0.650
Eu 0.992 0.338 0.989
Eu 0.473 0.497 0.951
Eu 0.254 0.412 0.500
Eu 0.359 0.783 0.726
Eu 0.734 0.572 0.461
Eu 0.592 0.530 0.178
Eu 0.897 0.303 0.801
Eu 0.072 0.359 0.139
Eu 0.514 0.510 0.027
Eu 0.288 0.758 0.575
Eu 0.054 0.020 0.101
Eu 0.934 0.647 0.876
Eu 0.378 0.128 0.763
Eu 0.612 0.868 0.215
Eu 0.342 0.113 0.688
Eu 0.973 0.998 0.951
Eu 0.305 0.098 0.613
Eu 0.753 0.912 0.500
Eu 0.533 0.848 0.064
Eu 0.131 0.040 0.253
Eu 0.916 0.977 0.839
Eu 0.396 0.801 0.801
Eu 0.573 0.857 0.139
Eu 0.014 0.010 0.026
Eu 0.452 0.825 0.913
Eu 0.788 0.259 0.574
Eu 0.823 0.273 0.650
Eu 0.235 0.072 0.461
Eu 0.092 0.031 0.177
Yb has 12 neighbours at 3.71–3.92 Å; Sm has 12 neighbours at 3.60–3.87 Å; Eu has 12 neighbours at 3.74–3.95 Å.
Volume 40.27 Å³/atom. Energy +0.7 meV/atom.

S129, with 54 atoms in the cell that was calculated:
P1; a 3.853, b 6.666, c 84.681, α 90.8, β 91.3, γ 90.0
Yb 0.026 0.407 0.047
Yb 0.240 0.487 0.483
Yb 0.906 0.374 0.822
Yb 0.685 0.635 0.370
Yb 0.944 0.385 0.897
Yb 0.985 0.396 0.972
Yb 0.759 0.659 0.519
Yb 0.065 0.422 0.122
Yb 0.369 0.532 0.747
Yb 0.833 0.687 0.671
Yb 0.965 0.722 0.934
Yb 0.085 0.098 0.159
Yb 0.297 0.174 0.595
Yb 0.525 0.907 0.047
Yb 0.925 0.711 0.860
Yb 0.220 0.148 0.445
Sm 0.135 0.450 0.262
Sm 0.102 0.437 0.195
Sm 0.618 0.611 0.228
Sm 0.652 0.622 0.296
Sm 0.635 0.950 0.262
Sm 0.602 0.939 0.195
Sm 0.118 0.110 0.228
Sm 0.151 0.123 0.296
Eu 0.465 0.225 0.934
Eu 0.584 0.596 0.159
Eu 0.798 0.673 0.595
Eu 0.350 0.858 0.708
Eu 0.315 0.514 0.633
Eu 0.545 0.581 0.084
Eu 0.425 0.214 0.860
Eu 0.202 0.475 0.407
Eu 0.887 0.702 0.784
Eu 0.720 0.645 0.445
Eu 0.279 0.501 0.557
Eu 0.506 0.235 0.009
Eu 0.740 0.987 0.482
Eu 0.851 0.361 0.709
Eu 0.406 0.872 0.822
Eu 0.185 0.135 0.370
Eu 0.445 0.882 0.897
Eu 0.815 0.014 0.633
Eu 0.485 0.894 0.971
Eu 0.045 0.082 0.084
Eu 0.260 0.160 0.520
Eu 0.566 0.924 0.122
Eu 0.702 0.975 0.408
Eu 0.668 0.962 0.332
Eu 0.869 0.032 0.747
Eu 0.388 0.204 0.785
Eu 0.779 0.001 0.558
Eu 0.333 0.187 0.671
Eu 0.006 0.734 0.010
Eu 0.169 0.463 0.332
Yb has 12 neighbours at 3.72–3.93 Å; Sm has 12 neighbours at 3.60–3.86 Å; Eu has 12 neighbours at 3.76–3.93 Å.
Volume 40.26 Å³/atom. Energy +0.8 meV/atom.

S130, with 54 atoms in the cell that was calculated:
P1; a 3.853, b 6.668, c 84.705, α 89.2, β 88.7, γ 90.0
Yb 0.561 0.785 0.860
Yb 0.544 0.112 0.896
Yb 0.756 0.515 0.482
Yb 0.310 0.368 0.369
Yb 0.044 0.610 0.896
Yb 0.010 0.595 0.970
Yb 0.237 0.343 0.519
Yb 0.933 0.572 0.123
Yb 0.828 0.538 0.332
Yb 0.619 0.475 0.747
Yb 0.153 0.316 0.671
Yb 0.027 0.270 0.933
Yb 0.914 0.898 0.160
Yb 0.694 0.827 0.595
Yb 0.061 0.284 0.860
Yb 0.773 0.854 0.445
Sm 0.863 0.549 0.263
Sm 0.896 0.561 0.196
Sm 0.380 0.388 0.229
Sm 0.346 0.379 0.296
Sm 0.363 0.050 0.263
Sm 0.396 0.059 0.195
Sm 0.880 0.889 0.229
Sm 0.846 0.876 0.296
Eu 0.527 0.768 0.933
Eu 0.414 0.400 0.160
Eu 0.194 0.328 0.595
Eu 0.636 0.147 0.708
Eu 0.971 0.582 0.046
Eu 0.673 0.487 0.633
Eu 0.452 0.411 0.085
Eu 0.792 0.527 0.407
Eu 0.098 0.303 0.784
Eu 0.273 0.357 0.445
Eu 0.716 0.501 0.557
Eu 0.491 0.755 0.008
Eu 0.256 0.015 0.482
Eu 0.136 0.644 0.709
Eu 0.579 0.127 0.823
Eu 0.810 0.867 0.369
Eu 0.173 0.987 0.633
Eu 0.510 0.097 0.970
Eu 0.953 0.910 0.085
Eu 0.737 0.842 0.520
Eu 0.433 0.070 0.123
Eu 0.291 0.027 0.407
Eu 0.328 0.039 0.332
Eu 0.119 0.975 0.746
Eu 0.598 0.801 0.785
Eu 0.215 0.001 0.557
Eu 0.653 0.816 0.671
Eu 0.990 0.256 0.008
Eu 0.079 0.627 0.823
Eu 0.471 0.082 0.046
Yb has 12 neighbours at 3.73–3.94 Å; Sm has 12 neighbours at 3.60–3.87 Å; Eu has 12 neighbours at 3.74–3.97 Å.
Volume 40.29 Å³/atom. Energy +0.8 meV/atom.

S131, with 54 atoms in the cell that was calculated:
P1; a 3.851, b 6.669, c 84.671, α 90.7, β 91.3, γ 90.0
Yb 0.614 0.138 0.291
Yb 0.943 0.580 0.953
Yb 0.660 0.485 0.365
Yb 0.571 0.791 0.216
Yb 0.297 0.029 0.593
Yb 0.070 0.290 0.216
Yb 0.012 0.605 0.104
Yb 0.977 0.593 0.028
Yb 0.233 0.342 0.480
Yb 0.916 0.571 0.878
Yb 0.832 0.541 0.669
Yb 0.136 0.312 0.328
Yb 0.903 0.898 0.841
Yb 0.443 0.080 0.953
Yb 0.531 0.776 0.141
Yb 0.778 0.858 0.556
Sm 0.863 0.551 0.738
Sm 0.891 0.562 0.805
Sm 0.377 0.389 0.772
Sm 0.348 0.381 0.704
Sm 0.363 0.051 0.738
Sm 0.391 0.060 0.805
Sm 0.877 0.890 0.772
Sm 0.848 0.878 0.704
Eu 0.494 0.764 0.066
Eu 0.404 0.400 0.841
Eu 0.182 0.328 0.403
Eu 0.427 0.408 0.916
Eu 0.031 0.278 0.141
Eu 0.797 0.530 0.593
Eu 0.278 0.357 0.556
Eu 0.708 0.500 0.442
Eu 0.460 0.752 0.990
Eu 0.257 0.017 0.518
Eu 0.114 0.635 0.291
Eu 0.551 0.116 0.179
Eu 0.814 0.869 0.630
Eu 0.512 0.103 0.104
Eu 0.160 0.987 0.366
Eu 0.476 0.093 0.028
Eu 0.928 0.907 0.916
Eu 0.733 0.843 0.480
Eu 0.415 0.069 0.878
Eu 0.332 0.040 0.668
Eu 0.091 0.965 0.254
Eu 0.051 0.618 0.179
Eu 0.208 0.002 0.442
Eu 0.636 0.812 0.328
Eu 0.960 0.254 0.990
Eu 0.757 0.517 0.518
Eu 0.315 0.369 0.631
Eu 0.591 0.462 0.253
Eu 0.994 0.267 0.066
Eu 0.682 0.826 0.404
Yb has 12 neighbours at 3.72–3.93 Å; Sm has 12 neighbours at 3.60–3.87 Å; Eu has 12 neighbours at 3.75–3.98 Å.
Volume 40.26 Å³/atom. Energy +0.8 meV/atom.

S132, with 54 atoms in the cell that was calculated:
P1; a 3.853, b 6.668, c 84.685, α 90.8, β 91.3, γ 90.0
Yb 0.442 0.146 0.876
Yb 0.575 0.858 0.140
Yb 0.557 0.518 0.103
Yb 0.882 0.626 0.763
Yb 0.111 0.371 0.215
Yb 0.844 0.612 0.688
Yb 0.807 0.599 0.614
Yb 0.039 0.346 0.066
Yb 0.627 0.542 0.252
Yb 0.422 0.472 0.838
Yb 0.961 0.317 0.913
Yb 0.826 0.274 0.651
Yb 0.713 0.903 0.424
Yb 0.270 0.088 0.538
Yb 0.863 0.288 0.726
Yb 0.092 0.031 0.177
Sm 0.661 0.553 0.321
Sm 0.695 0.566 0.388
Sm 0.178 0.392 0.355
Sm 0.144 0.383 0.287
Sm 0.162 0.054 0.321
Sm 0.195 0.063 0.388
Sm 0.678 0.893 0.355
Sm 0.645 0.880 0.288
Eu 0.326 0.771 0.651
Eu 0.214 0.404 0.424
Eu 0.001 0.332 0.989
Eu 0.770 0.588 0.538
Eu 0.481 0.490 0.951
Eu 0.251 0.414 0.500
Eu 0.363 0.785 0.726
Eu 0.733 0.576 0.462
Eu 0.593 0.530 0.178
Eu 0.902 0.301 0.801
Eu 0.074 0.359 0.140
Eu 0.521 0.504 0.028
Eu 0.289 0.760 0.576
Eu 0.057 0.017 0.103
Eu 0.942 0.643 0.875
Eu 0.382 0.128 0.763
Eu 0.610 0.872 0.214
Eu 0.344 0.115 0.688
Eu 0.981 0.992 0.951
Eu 0.307 0.101 0.614
Eu 0.752 0.916 0.500
Eu 0.539 0.845 0.066
Eu 0.128 0.043 0.252
Eu 0.922 0.974 0.839
Eu 0.402 0.799 0.800
Eu 0.021 0.006 0.028
Eu 0.462 0.819 0.913
Eu 0.788 0.259 0.576
Eu 0.501 0.831 0.989
Eu 0.232 0.075 0.462
Yb has 12 neighbours at 3.74–3.92 Å; Sm has 12 neighbours at 3.60–3.87 Å; Eu has 12 neighbours at 3.74–3.97 Å.
Volume 40.28 Å³/atom. Energy +0.8 meV/atom.

S133, with 54 atoms in the cell that was calculated:
P1; a 3.853, b 6.667, c 84.695, α 89.2, β 88.7, γ 90.0
Yb 0.417 0.405 0.160
Yb 0.738 0.845 0.519
Yb 0.754 0.519 0.483
Yb 0.090 0.628 0.822
Yb 0.312 0.369 0.370
Yb 0.013 0.604 0.972
Yb 0.238 0.347 0.519
Yb 0.935 0.577 0.123
Yb 0.629 0.473 0.746
Yb 0.168 0.320 0.670
Yb 0.032 0.277 0.935
Yb 0.917 0.903 0.160
Yb 0.703 0.832 0.594
Yb 0.474 0.092 0.048
Yb 0.069 0.290 0.859
Yb 0.773 0.857 0.445
Sm 0.866 0.553 0.262
Sm 0.899 0.564 0.195
Sm 0.383 0.392 0.228
Sm 0.349 0.381 0.296
Sm 0.366 0.053 0.262
Sm 0.399 0.064 0.195
Sm 0.883 0.892 0.228
Sm 0.849 0.881 0.296
Eu 0.531 0.776 0.935
Eu 0.203 0.333 0.594
Eu 0.649 0.148 0.708
Eu 0.974 0.592 0.048
Eu 0.686 0.492 0.633
Eu 0.454 0.418 0.086
Eu 0.569 0.788 0.859
Eu 0.793 0.530 0.407
Eu 0.109 0.302 0.784
Eu 0.273 0.360 0.445
Eu 0.720 0.507 0.556
Eu 0.494 0.764 0.010
Eu 0.255 0.017 0.482
Eu 0.149 0.645 0.708
Eu 0.589 0.130 0.822
Eu 0.812 0.870 0.370
Eu 0.550 0.118 0.897
Eu 0.186 0.992 0.632
Eu 0.513 0.106 0.972
Eu 0.954 0.918 0.085
Eu 0.435 0.077 0.123
Eu 0.293 0.030 0.408
Eu 0.331 0.042 0.332
Eu 0.129 0.973 0.746
Eu 0.609 0.799 0.784
Eu 0.220 0.005 0.557
Eu 0.668 0.820 0.670
Eu 0.994 0.264 0.010
Eu 0.050 0.616 0.897
Eu 0.831 0.541 0.332
Yb has 12 neighbours at 3.69–3.93 Å; Sm has 12 neighbours at 3.60–3.85 Å; Eu has 12 neighbours at 3.78–3.93 Å.
Volume 40.27 Å³/atom. Energy +0.8 meV/atom.

S134, with 54 atoms in the cell that was calculated:
P1; a 3.853, b 6.668, c 84.689, α 90.8, β 91.3, γ 90.0
Yb 0.852 0.356 0.709
Yb 0.562 0.928 0.123
Yb 0.665 0.961 0.331
Yb 0.392 0.199 0.783
Yb 0.236 0.487 0.483
Yb 0.682 0.635 0.369
Yb 0.950 0.384 0.897
Yb 0.986 0.397 0.972
Yb 0.755 0.657 0.520
Yb 0.061 0.425 0.123
Yb 0.372 0.526 0.745
Yb 0.832 0.682 0.671
Yb 0.968 0.722 0.935
Yb 0.080 0.099 0.160
Yb 0.294 0.171 0.596
Yb 0.524 0.912 0.048
Sm 0.129 0.450 0.262
Sm 0.097 0.438 0.195
Sm 0.613 0.612 0.229
Sm 0.646 0.623 0.296
Sm 0.629 0.951 0.262
Sm 0.597 0.940 0.195
Sm 0.113 0.111 0.229
Sm 0.147 0.121 0.296
Eu 0.468 0.226 0.935
Eu 0.580 0.598 0.160
Eu 0.794 0.670 0.596
Eu 0.352 0.853 0.708
Eu 0.024 0.412 0.048
Eu 0.313 0.510 0.634
Eu 0.544 0.586 0.086
Eu 0.431 0.211 0.859
Eu 0.200 0.474 0.407
Eu 0.892 0.697 0.783
Eu 0.719 0.645 0.445
Eu 0.274 0.498 0.558
Eu 0.505 0.237 0.010
Eu 0.736 0.985 0.483
Eu 0.412 0.871 0.821
Eu 0.182 0.132 0.369
Eu 0.450 0.882 0.897
Eu 0.813 0.010 0.633
Eu 0.486 0.895 0.972
Eu 0.044 0.085 0.085
Eu 0.255 0.159 0.520
Eu 0.700 0.973 0.407
Eu 0.872 0.029 0.746
Eu 0.774 0.998 0.558
Eu 0.333 0.185 0.671
Eu 0.005 0.738 0.010
Eu 0.913 0.370 0.821
Eu 0.165 0.463 0.332
Eu 0.931 0.710 0.859
Eu 0.219 0.147 0.445
Yb has 12 neighbours at 3.72–3.92 Å; Sm has 12 neighbours at 3.60–3.87 Å; Eu has 12 neighbours at 3.75–3.96 Å.
Volume 40.28 Å³/atom. Energy +0.8 meV/atom.

S135, with 54 atoms in the cell that was calculated:
P1; a 3.854, b 6.668, c 84.709, α 90.8, β 91.3, γ 90.0
Yb 0.429 0.211 0.859
Yb 0.737 0.983 0.483
Yb 0.410 0.870 0.823
Yb 0.812 0.008 0.634
Yb 0.664 0.958 0.331
Yb 0.910 0.370 0.823
Yb 0.682 0.632 0.369
Yb 0.948 0.383 0.895
Yb 0.985 0.397 0.970
Yb 0.756 0.657 0.520
Yb 0.370 0.525 0.748
Yb 0.831 0.682 0.672
Yb 0.967 0.721 0.932
Yb 0.080 0.095 0.160
Yb 0.523 0.909 0.045
Yb 0.928 0.709 0.858
Sm 0.131 0.446 0.262
Sm 0.099 0.434 0.195
Sm 0.615 0.607 0.229
Sm 0.647 0.619 0.296
Sm 0.632 0.947 0.262
Sm 0.598 0.936 0.195
Sm 0.115 0.107 0.229
Sm 0.148 0.117 0.296
Eu 0.467 0.225 0.932
Eu 0.581 0.595 0.159
Eu 0.794 0.668 0.596
Eu 0.351 0.852 0.709
Eu 0.023 0.409 0.045
Eu 0.312 0.510 0.635
Eu 0.543 0.582 0.083
Eu 0.199 0.471 0.406
Eu 0.890 0.697 0.785
Eu 0.717 0.644 0.445
Eu 0.275 0.496 0.558
Eu 0.504 0.237 0.007
Eu 0.851 0.354 0.710
Eu 0.181 0.130 0.368
Eu 0.449 0.882 0.895
Eu 0.484 0.895 0.969
Eu 0.043 0.081 0.083
Eu 0.256 0.155 0.520
Eu 0.562 0.924 0.122
Eu 0.699 0.971 0.407
Eu 0.870 0.025 0.747
Eu 0.390 0.198 0.785
Eu 0.774 0.995 0.558
Eu 0.331 0.180 0.672
Eu 0.004 0.737 0.008
Eu 0.237 0.485 0.483
Eu 0.062 0.422 0.121
Eu 0.164 0.460 0.332
Eu 0.294 0.167 0.597
Eu 0.218 0.143 0.445
Yb has 12 neighbours at 3.72–3.92 Å; Sm has 12 neighbours at 3.60–3.87 Å; Eu has 12 neighbours at 3.75–3.98 Å.
Volume 40.30 Å³/atom. Energy +0.8 meV/atom.

S136, with 54 atoms in the cell that was calculated:
P1; a 3.852, b 6.667, c 84.672, α 89.2, β 88.7, γ 90.0
Yb 0.027 0.411 0.954
Yb 0.490 0.898 0.029
Yb 0.561 0.923 0.878
Yb 0.240 0.485 0.518
Yb 0.918 0.373 0.178
Yb 0.682 0.632 0.631
Yb 0.954 0.388 0.103
Yb 0.759 0.656 0.481
Yb 0.164 0.461 0.668
Yb 0.378 0.527 0.253
Yb 0.841 0.682 0.329
Yb 0.972 0.727 0.066
Yb 0.299 0.169 0.405
Yb 0.526 0.911 0.954
Yb 0.936 0.711 0.140
Yb 0.221 0.145 0.555
Sm 0.130 0.449 0.737
Sm 0.096 0.436 0.804
Sm 0.613 0.609 0.771
Sm 0.646 0.620 0.703
Sm 0.630 0.948 0.737
Sm 0.596 0.936 0.804
Sm 0.113 0.109 0.771
Sm 0.146 0.123 0.704
Eu 0.471 0.227 0.066
Eu 0.578 0.596 0.840
Eu 0.799 0.669 0.405
Eu 0.359 0.853 0.292
Eu 0.320 0.510 0.367
Eu 0.543 0.584 0.916
Eu 0.436 0.214 0.140
Eu 0.201 0.473 0.593
Eu 0.898 0.698 0.216
Eu 0.721 0.643 0.555
Eu 0.278 0.497 0.443
Eu 0.509 0.238 0.991
Eu 0.740 0.985 0.518
Eu 0.859 0.356 0.291
Eu 0.417 0.871 0.178
Eu 0.182 0.133 0.631
Eu 0.453 0.884 0.103
Eu 0.820 0.010 0.367
Eu 0.043 0.083 0.916
Eu 0.259 0.156 0.481
Eu 0.702 0.972 0.593
Eu 0.664 0.960 0.668
Eu 0.878 0.027 0.253
Eu 0.398 0.200 0.215
Eu 0.778 0.997 0.443
Eu 0.341 0.182 0.329
Eu 0.009 0.740 0.991
Eu 0.990 0.400 0.028
Eu 0.061 0.423 0.878
Eu 0.078 0.095 0.841
Yb has 12 neighbours at 3.74–3.93 Å; Sm has 12 neighbours at 3.59–3.87 Å; Eu has 12 neighbours at 3.74–3.93 Å.
Volume 40.25 Å³/atom. Energy +0.8 meV/atom.

S137, with 54 atoms in the cell that was calculated:
P1; a 3.852, b 6.670, c 84.677, α 90.8, β 91.3, γ 90.0
Yb 0.647 0.144 0.292
Yb 0.978 0.581 0.951
Yb 0.684 0.488 0.366
Yb 0.460 0.412 0.915
Yb 0.608 0.796 0.216
Yb 0.088 0.624 0.180
Yb 0.320 0.368 0.632
Yb 0.050 0.609 0.104
Yb 0.242 0.341 0.480
Yb 0.942 0.573 0.878
Yb 0.838 0.539 0.668
Yb 0.165 0.316 0.329
Yb 0.923 0.901 0.840
Yb 0.703 0.828 0.404
Yb 0.478 0.085 0.952
Yb 0.783 0.852 0.556
Sm 0.872 0.552 0.738
Sm 0.905 0.564 0.805
Sm 0.388 0.391 0.771
Sm 0.355 0.381 0.704
Sm 0.372 0.052 0.738
Sm 0.405 0.062 0.805
Sm 0.888 0.892 0.771
Sm 0.855 0.877 0.704
Eu 0.532 0.768 0.066
Eu 0.423 0.404 0.841
Eu 0.204 0.331 0.404
Eu 0.569 0.781 0.142
Eu 0.802 0.526 0.594
Eu 0.109 0.297 0.217
Eu 0.283 0.354 0.556
Eu 0.723 0.501 0.442
Eu 0.495 0.755 0.989
Eu 0.263 0.013 0.518
Eu 0.147 0.642 0.292
Eu 0.589 0.122 0.179
Eu 0.819 0.867 0.631
Eu 0.550 0.109 0.104
Eu 0.184 0.989 0.367
Eu 0.513 0.095 0.027
Eu 0.960 0.911 0.915
Eu 0.742 0.842 0.480
Eu 0.442 0.072 0.878
Eu 0.301 0.026 0.593
Eu 0.338 0.040 0.669
Eu 0.128 0.970 0.254
Eu 0.222 0.002 0.442
Eu 0.665 0.817 0.329
Eu 0.995 0.256 0.989
Eu 0.762 0.513 0.517
Eu 0.013 0.595 0.027
Eu 0.628 0.470 0.254
Eu 0.031 0.269 0.066
Eu 0.069 0.285 0.142
Yb has 12 neighbours at 3.72–3.94 Å; Sm has 12 neighbours at 3.60–3.87 Å; Eu has 12 neighbours at 3.74–3.96 Å.
Volume 40.27 Å³/atom. Energy +0.8 meV/atom.

S138, with 54 atoms in the cell that was calculated:
P1; a 3.852, b 6.667, c 84.694, α 90.8, β 91.3, γ 90.0
Yb 0.249 0.083 0.493
Yb 0.465 0.160 0.928
Yb 0.870 0.955 0.739
Yb 0.447 0.485 0.891
Yb 0.116 0.378 0.230
Yb 0.889 0.630 0.777
Yb 0.154 0.391 0.305
Yb 0.191 0.401 0.379
Yb 0.964 0.657 0.928
Yb 0.576 0.532 0.155
Yb 0.037 0.686 0.079
Yb 0.172 0.727 0.342
Yb 0.288 0.093 0.567
Yb 0.499 0.174 0.003
Yb 0.135 0.716 0.267
Yb 0.768 0.924 0.530
Sm 0.336 0.444 0.670
Sm 0.305 0.431 0.603
Sm 0.821 0.605 0.637
Sm 0.853 0.617 0.704
Sm 0.837 0.944 0.670
Sm 0.806 0.934 0.603
Sm 0.322 0.104 0.637
Sm 0.353 0.115 0.704
Eu 0.672 0.230 0.342
Eu 0.788 0.594 0.568
Eu 0.999 0.673 0.003
Eu 0.556 0.857 0.116
Eu 0.229 0.410 0.455
Eu 0.517 0.514 0.041
Eu 0.749 0.584 0.493
Eu 0.635 0.219 0.267
Eu 0.268 0.421 0.530
Eu 0.407 0.471 0.814
Eu 0.095 0.703 0.192
Eu 0.928 0.644 0.853
Eu 0.482 0.499 0.965
Eu 0.710 0.239 0.417
Eu 0.947 0.986 0.891
Eu 0.056 0.360 0.117
Eu 0.616 0.876 0.230
Eu 0.389 0.128 0.777
Eu 0.653 0.888 0.305
Eu 0.017 0.014 0.041
Eu 0.691 0.899 0.379
Eu 0.076 0.032 0.155
Eu 0.596 0.206 0.193
Eu 0.428 0.145 0.853
Eu 0.982 0.000 0.965
Eu 0.537 0.187 0.079
Eu 0.211 0.739 0.417
Eu 0.370 0.457 0.740
Eu 0.730 0.912 0.455
Eu 0.907 0.970 0.815
Yb has 12 neighbours at 3.72–3.92 Å; Sm has 12 neighbours at 3.60–3.87 Å; Eu has 12 neighbours at 3.74–3.97 Å.
Volume 40.27 Å³/atom. Energy +0.8 meV/atom.

S139, with 54 atoms in the cell that was calculated:
P1; a 3.851, b 6.668, c 84.681, α 90.7, β 91.3, γ 90.0
Yb 0.797 0.525 0.593
Yb 0.760 0.512 0.518
Yb 0.088 0.614 0.178
Yb 0.315 0.366 0.629
Yb 0.029 0.263 0.066
Yb 0.010 0.590 0.029
Yb 0.242 0.340 0.481
Yb 0.929 0.571 0.878
Yb 0.631 0.461 0.254
Yb 0.174 0.310 0.330
Yb 0.529 0.760 0.065
Yb 0.911 0.898 0.840
Yb 0.707 0.825 0.405
Yb 0.470 0.079 0.953
Yb 0.569 0.774 0.141
Yb 0.778 0.851 0.555
Sm 0.866 0.550 0.737
Sm 0.896 0.561 0.805
Sm 0.381 0.388 0.771
Sm 0.350 0.378 0.704
Sm 0.366 0.050 0.737
Sm 0.396 0.059 0.805
Sm 0.881 0.889 0.771
Sm 0.850 0.878 0.704
Eu 0.049 0.602 0.103
Eu 0.412 0.400 0.840
Eu 0.207 0.326 0.405
Eu 0.654 0.137 0.292
Eu 0.970 0.579 0.953
Eu 0.692 0.484 0.367
Eu 0.449 0.409 0.915
Eu 0.069 0.275 0.141
Eu 0.110 0.289 0.216
Eu 0.278 0.355 0.555
Eu 0.724 0.499 0.443
Eu 0.491 0.750 0.991
Eu 0.260 0.013 0.518
Eu 0.153 0.634 0.291
Eu 0.588 0.113 0.178
Eu 0.815 0.865 0.630
Eu 0.548 0.100 0.103
Eu 0.192 0.984 0.368
Eu 0.510 0.090 0.029
Eu 0.949 0.909 0.916
Eu 0.742 0.840 0.481
Eu 0.429 0.069 0.877
Eu 0.297 0.025 0.592
Eu 0.334 0.040 0.668
Eu 0.131 0.961 0.254
Eu 0.609 0.786 0.216
Eu 0.224 0.999 0.443
Eu 0.674 0.810 0.329
Eu 0.991 0.250 0.991
Eu 0.833 0.538 0.667
Yb has 12 neighbours at 3.72–3.93 Å; Sm has 12 neighbours at 3.60–3.86 Å; Eu has 12 neighbours at 3.76–3.93 Å.
Volume 40.26 Å³/atom. Energy +0.8 meV/atom.

S140, with 54 atoms in the cell that was calculated:
P1; a 3.852, b 6.668, c 84.699, α 90.7, β 91.3, γ 90.0
Yb 0.594 0.601 0.161
Yb 0.240 0.485 0.483
Yb 0.942 0.385 0.824
Yb 0.684 0.631 0.369
Yb 0.980 0.398 0.899
Yb 0.017 0.410 0.973
Yb 0.762 0.658 0.519
Yb 0.079 0.431 0.124
Yb 0.168 0.462 0.332
Yb 0.401 0.538 0.748
Yb 0.860 0.692 0.672
Yb 0.517 0.910 0.973
Yb 0.094 0.104 0.161
Yb 0.549 0.921 0.049
Yb 0.960 0.723 0.861
Yb 0.220 0.145 0.445
Sm 0.139 0.452 0.263
Sm 0.109 0.442 0.196
Sm 0.624 0.613 0.229
Sm 0.654 0.621 0.297
Sm 0.639 0.951 0.263
Sm 0.609 0.941 0.196
Sm 0.124 0.113 0.229
Sm 0.154 0.124 0.297
Eu 0.498 0.238 0.936
Eu 0.812 0.675 0.596
Eu 0.380 0.864 0.710
Eu 0.048 0.422 0.049
Eu 0.337 0.518 0.635
Eu 0.563 0.592 0.087
Eu 0.460 0.227 0.861
Eu 0.201 0.472 0.407
Eu 0.922 0.710 0.786
Eu 0.720 0.643 0.445
Eu 0.285 0.501 0.557
Eu 0.533 0.249 0.011
Eu 0.740 0.986 0.482
Eu 0.880 0.367 0.711
Eu 0.442 0.883 0.824
Eu 0.184 0.132 0.370
Eu 0.480 0.896 0.898
Eu 0.837 0.017 0.634
Eu 0.998 0.737 0.936
Eu 0.063 0.092 0.086
Eu 0.262 0.159 0.520
Eu 0.578 0.931 0.124
Eu 0.701 0.971 0.408
Eu 0.668 0.961 0.332
Eu 0.900 0.038 0.748
Eu 0.422 0.213 0.786
Eu 0.786 0.999 0.558
Eu 0.360 0.192 0.673
Eu 0.034 0.750 0.011
Eu 0.312 0.176 0.596
Yb has 12 neighbours at 3.70–3.93 Å; Sm has 12 neighbours at 3.60–3.87 Å; Eu has 12 neighbours at 3.74–3.98 Å.
Volume 40.27 Å³/atom. Energy +0.8 meV/atom.

S141, with 54 atoms in the cell that was calculated:
P1; a 3.854, b 6.666, c 84.697, α 90.8, β 91.3, γ 90.0
Yb 0.815 0.870 0.631
Yb 0.334 0.041 0.668
Yb 0.756 0.516 0.519
Yb 0.084 0.630 0.177
Yb 0.314 0.367 0.631
Yb 0.047 0.617 0.103
Yb 0.013 0.604 0.029
Yb 0.238 0.345 0.482
Yb 0.939 0.577 0.877
Yb 0.621 0.475 0.253
Yb 0.030 0.279 0.066
Yb 0.919 0.903 0.840
Yb 0.698 0.832 0.406
Yb 0.475 0.091 0.953
Yb 0.066 0.292 0.140
Yb 0.775 0.856 0.556
Sm 0.869 0.553 0.737
Sm 0.903 0.564 0.804
Sm 0.386 0.392 0.771
Sm 0.352 0.379 0.704
Sm 0.369 0.052 0.737
Sm 0.403 0.062 0.804
Sm 0.886 0.892 0.771
Sm 0.853 0.882 0.703
Eu 0.530 0.776 0.066
Eu 0.420 0.405 0.840
Eu 0.198 0.333 0.406
Eu 0.640 0.147 0.291
Eu 0.976 0.591 0.953
Eu 0.678 0.493 0.368
Eu 0.457 0.418 0.915
Eu 0.566 0.789 0.140
Eu 0.795 0.529 0.594
Eu 0.103 0.304 0.215
Eu 0.276 0.358 0.556
Eu 0.718 0.504 0.444
Eu 0.495 0.764 0.991
Eu 0.256 0.016 0.519
Eu 0.140 0.646 0.291
Eu 0.584 0.132 0.177
Eu 0.547 0.120 0.103
Eu 0.178 0.991 0.368
Eu 0.512 0.106 0.029
Eu 0.957 0.918 0.915
Eu 0.738 0.844 0.482
Eu 0.438 0.075 0.877
Eu 0.295 0.028 0.594
Eu 0.121 0.974 0.253
Eu 0.602 0.801 0.215
Eu 0.218 0.004 0.444
Eu 0.659 0.819 0.330
Eu 0.994 0.264 0.991
Eu 0.834 0.540 0.668
Eu 0.159 0.319 0.330
Yb has 12 neighbours at 3.73–3.93 Å; Sm has 12 neighbours at 3.60–3.87 Å; Eu has 12 neighbours at 3.74–3.96 Å.
Volume 40.27 Å³/atom. Energy +0.8 meV/atom.
